# Thermoelectric transport: ZnFeNiI6, polymorph S188

The nominal charges in ZnFeNiI6 are Zn +2, Fe +2, Ni +2 and I -1.

Seebeck coefficient from the bands alone at 300 K, by net doping, for S188 with a gap of 1.74 eV, in μV/K (VASP, r²SCAN+U without spin–orbit coupling; BoltzTraP2; ± is the largest change with a tenth of the k-points left out)
| State | Carriers | 10¹⁸ per cm³ | 10¹⁹ | 10²⁰ | 10¹⁹, with the rate following the density of states |
| --- | --- | --- | --- | --- | --- |
| S188 | holes | +526 | +328 ± 1 | +138 | +301 |
| S188 | electrons | −658 | −460 ± 2 | −262 | −420 |

Spins
U − J is 2.2 eV on Fe d, as fixed by matching HSE06's moment in this compound; 2.3 eV on Ni d, as fixed by matching HSE06's moment in this compound. The moments were started opposed, as in the lowest of the calculated orders that fit this cell, and the cell ended with 4.0 μB. That state is kept at every temperature. That parts the two spins' edges by 7 meV for holes and 139 meV for electrons. Once heat disorders the moments both spins would count alike, which can double a band's effective density of states and add up to (k/e) ln 2 to the size of its Seebeck coefficient.

No power factor or zT
Neither is given for holes and electrons, since their scattering wasn't calculated.
